# Phonons of TlPO3 in DFT: KRbTlP3O9

Calculated with VASP (r²SCAN+rVV10) and phonopy.

## The displacements

| Run | Atom | Displacement (Å) | Energy above the undisplaced cell (meV) | Restoring force over displacement (eV/Å²) | Electronic steps |
| --- | --- | --- | --- | --- | --- |
| 1 | O 1 | −0.0141 −0.0141 0.0000 | 4.57 | 16.152 | 11 |
| 2 | O 1 | −0.0141 0.0141 0.0000 | 7.57 | 32.814 | 11 |
| 3 | O 1 | 0.0000 0.0000 −0.0200 | 4.63 | 18.642 | 12 |
| 4 | O 17 | −0.0141 −0.0141 0.0000 | 3.57 | 13.009 | 11 |
| 5 | O 17 | −0.0141 0.0141 0.0000 | 2.61 | 7.744 | 11 |
| 6 | O 17 | 0.0000 0.0000 −0.0200 | 10.20 | 41.773 | 11 |
| 7 | O 33 | −0.0141 −0.0141 0.0000 | 7.78 | 32.822 | 11 |
| 8 | O 33 | −0.0141 0.0141 0.0000 | 5.09 | 19.534 | 11 |
| 9 | O 33 | 0.0000 0.0000 −0.0200 | 4.64 | 17.778 | 12 |
| 10 | P 49 | −0.0141 −0.0141 0.0000 | 11.34 | 50.133 | 11 |
| 11 | P 49 | −0.0141 0.0141 0.0000 | 13.45 | 59.493 | 11 |
| 12 | P 49 | 0.0000 0.0000 −0.0200 | 16.12 | 75.893 | 11 |
| 13 | Tl 65 | −0.0099 −0.0099 −0.0143 | 1.61 | 1.560 | 11 |
| 14 | Tl 65 | −0.0141 0.0141 0.0000 | 1.49 | 1.387 | 12 |
| 15 | Tl 73 | −0.0099 −0.0099 −0.0143 | 1.77 | 3.444 | 11 |
| 16 | Tl 73 | −0.0141 0.0141 0.0000 | 1.66 | 2.278 | 12 |
| 17 | O 1 | 0.0141 0.0141 0.0000 | 4.34 | 16.190 | 11 |
| 18 | O 1 | 0.0141 −0.0141 0.0000 | 7.54 | 30.588 | 11 |
| 19 | O 1 | 0.0000 0.0000 0.0200 | 5.19 | 18.328 | 11 |
| 20 | O 17 | 0.0141 0.0141 0.0000 | 4.09 | 13.213 | 12 |
| 21 | O 17 | 0.0141 −0.0141 0.0000 | 2.95 | 7.902 | 11 |
| 22 | O 17 | 0.0000 0.0000 0.0200 | 9.87 | 46.486 | 11 |
| 23 | O 33 | 0.0141 0.0141 0.0000 | 7.72 | 32.479 | 11 |
| 24 | O 33 | 0.0141 −0.0141 0.0000 | 5.04 | 19.057 | 11 |
| 25 | O 33 | 0.0000 0.0000 0.0200 | 4.82 | 17.408 | 12 |
| 26 | P 49 | 0.0141 0.0141 0.0000 | 11.19 | 50.401 | 11 |
| 27 | P 49 | 0.0141 −0.0141 0.0000 | 12.86 | 59.961 | 11 |
| 28 | P 49 | 0.0000 0.0000 0.0200 | 15.85 | 71.869 | 11 |
| 29 | Tl 65 | 0.0099 0.0099 0.0143 | 1.44 | 1.568 | 11 |
| 30 | Tl 73 | 0.0099 0.0099 0.0143 | 2.07 | 3.596 | 12 |
| 31 | Tl 65 | 0.0141 −0.0141 0.0000 | 1.49 | 1.396 | 12 |
| 32 | Tl 73 | 0.0141 −0.0141 0.0000 | 1.66 | 2.271 | 11 |

## The run that the report quotes

```
DAV:   5    -0.142129494970E+04   -0.31163E-03   -0.92636E-03  1176   0.279E-01    0.222E-01
DAV:   6    -0.142129418990E+04    0.75981E-03   -0.30643E-03  1360   0.248E-01    0.102E-01
DAV:   7    -0.142129426385E+04   -0.73955E-04   -0.82423E-04  1200   0.692E-02    0.479E-02
DAV:   8    -0.142129424480E+04    0.19049E-04   -0.13513E-04  1168   0.636E-02    0.442E-02
DAV:   9    -0.142129424025E+04    0.45559E-05   -0.76145E-05  1184   0.265E-02    0.179E-02
DAV:  10    -0.142129423501E+04    0.52326E-05   -0.12701E-05   864   0.203E-02    0.736E-03
DAV:  11    -0.142129423358E+04    0.14357E-05   -0.51303E-06   568   0.943E-03
   1 F= -.14212942E+04 E0= -.14212942E+04  d E =-.268453E-20
```

```
  FREE ENERGIE OF THE ION-ELECTRON SYSTEM (eV)
  ---------------------------------------------------
  free  energy   TOTEN  =     -1421.29423358 eV

  energy  without entropy=    -1421.29423358  energy(sigma->0) =    -1421.29423358
 POSITION                                       TOTAL-FORCE (eV/Angst)
 -----------------------------------------------------------------------------------
     -9.87050      0.83932    -10.58533        -0.070967      0.360732     -0.348999
     -2.33677      0.83932    -10.58533        -0.000548      0.011485     -0.017368
     -5.19695     -0.83932    -10.58533        -0.002642     -0.009206     -0.018207
    -12.73068     -0.83932    -10.58533        -0.002385     -0.013819     -0.021330
    -10.46126      1.43009     -5.10463         0.006390      0.000546     -0.005179
     -2.92754      1.43009     -5.10463         0.009272     -0.000131     -0.013268
     -8.37305      5.19695     -0.37607         0.011326      0.023641     -0.007506
     -8.37305     -2.33677     -0.37607        -0.006935     -0.001585      0.010399
     -6.69440     -5.19695     -0.37607         0.015035     -0.001275      0.011176
     -6.69440      2.33677     -0.37607         0.007741      0.000281      0.006621
     -6.10364     -4.60619     -5.85678         0.000460     -0.010322      0.020040
     -6.10364      2.92754     -5.85678        -0.000138     -0.011639      0.020828
     -8.96381      4.60619     -5.85678        -0.000118      0.010735      0.021151
     -8.96381     -2.92754     -5.85678         0.000242      0.010850      0.018558
     -4.60619     -1.43009     -5.10463        -0.006799     -0.003598     -0.009115
    -12.13991     -1.43009     -5.10463        -0.005944      0.002432     -0.005185
     -9.57467      2.27586     -1.73412         0.290339      0.102217     -0.796150
     -9.57467     -5.25787     -1.73412        -0.013033     -0.002517      0.021460
     -5.49278     -2.27586     -1.73412         0.008391      0.003662      0.015864
     -5.49278      5.25787     -1.73412         0.009493      0.000993      0.012014
     -9.02473      1.72592     -7.21482        -0.004344     -0.015673      0.035088
     -9.02473     -5.80781     -7.21482        -0.003316     -0.014100      0.026989
     -2.27586     -2.04095     -9.22729         0.003866      0.010718     -0.010004
     -9.80958     -2.04095     -9.22729         0.004152     -0.018325     -0.025968
    -12.79159      2.04095     -9.22729        -0.009544      0.015755     -0.036427
     -5.25787      2.04095     -9.22729        -0.003514      0.015622     -0.028143
    -13.34153      1.49101     -3.74659        -0.008696      0.002519     -0.020111
     -5.80781      1.49101     -3.74659        -0.015013      0.004995     -0.020706
     -1.72592     -1.49101     -3.74659         0.013123     -0.005792     -0.020625
     -9.25964     -1.49101     -3.74659         0.009844     -0.000626     -0.019224
     -6.04272     -1.72592     -7.21482         0.004681      0.014124      0.030351
     -6.04272      5.80781     -7.21482         0.004776      0.015966      0.031955
     -7.08365     -1.48751     -4.87687        -0.001033      0.000526     -0.002522
     -7.08365      6.04621     -4.87687        -0.000118     -0.000835     -0.001126
     -1.48751     -0.45008     -6.08454         0.001094     -0.001577      0.008432
     -9.02124     -0.45008     -6.08454         0.000432     -0.001282      0.010493
    -13.57994      0.45008     -6.08454        -0.001098      0.001088      0.009779
     -6.04621      0.45008     -6.08454        -0.000442      0.000448      0.009470
    -11.75067      2.27935     -0.60383        -0.027026      0.007880     -0.100668
     -4.21694      2.27935     -0.60383        -0.000583      0.000606      0.003628
     -3.31678     -2.27935     -0.60383        -0.025349      0.018309     -0.015337
    -10.85051     -2.27935     -0.60383        -0.003748     -0.002212      0.001174
     -7.98380      1.48751     -4.87687        -0.000599     -0.000341      0.000616
     -7.98380     -6.04621     -4.87687         0.002188     -0.000565     -0.003573
     -5.25437     -3.31678    -10.35758        -0.001571     -0.007094     -0.012421
     -5.25437      4.21694    -10.35758         0.000331     -0.000329     -0.009020
     -9.81308      3.31678    -10.35758        -0.035860     -0.095549     -0.212934
     -9.81308     -4.21694    -10.35758        -0.000631     -0.001571     -0.007378
    -10.15883      2.09042     -0.39309        -0.174953     -0.339633      1.510731
     -2.62510      2.09042     -0.37309         0.015735     -0.010385     -0.002225
     -4.90862     -2.09042     -0.37309         0.004263      0.009510      0.001697
    -12.44235     -2.09042     -0.37309        -0.011454      0.013248      0.008406
     -9.21017      1.14176     -5.85380        -0.004785      0.016203     -0.026670
     -1.67644      1.14176     -5.85380        -0.009680      0.016383     -0.011809
     -9.62415      4.90862    -10.58831         0.000336     -0.101847      0.036367
     -9.62415     -2.62510    -10.58831         0.008507      0.023829      0.013221
     -5.44330     -4.90862    -10.58831         0.006330     -0.010104      0.035581
     -5.44330      2.62510    -10.58831        -0.008606     -0.015510      0.013336
     -6.39197     -5.85728     -5.10761         0.011823      0.008232     -0.000976
     -6.39197      1.67644     -5.10761         0.018662      0.009295     -0.000826
     -8.67548      5.85728     -5.10761        -0.016465     -0.008333     -0.001889
     -8.67548     -1.67644     -5.10761        -0.013945     -0.009498     -0.001853
     -5.85728     -1.14176     -5.85380         0.006106     -0.016803     -0.017135
    -13.39101     -1.14176     -5.85380         0.006616     -0.014875     -0.020408
      0.00000      0.00000     -1.82355        -0.002845     -0.001165      0.009819
     -7.53372      0.00000     -1.82355         0.009939     -0.016395      0.012662
      0.00000      0.00000     -9.13786        -0.000548     -0.002261     -0.006397
     -7.53372      0.00000     -9.13786        -0.013220      0.007731     -0.012085
     -3.76686     -3.76686     -3.65715        -0.012652      0.015271     -0.024107
     -3.76686      3.76686     -3.65715         0.002086     -0.002269     -0.006838
     -3.76686     -3.76686     -7.30425         0.004268     -0.001788     -0.005908
     -3.76686      3.76686     -7.30425        -0.000438      0.000612      0.003872
     -7.53372     -3.76686     -2.51392        -0.001224     -0.000624     -0.008398
     -7.53372      3.76686     -2.51392         0.027561      0.023181     -0.011248
    -11.30059     -0.00000     -8.44749         0.010055      0.013384     -0.007450
     -3.76686      0.00000     -8.44749         0.001785     -0.003431      0.008793
    -11.30059     -0.00000     -2.96678        -0.009744     -0.017287     -0.005794
     -3.76686      0.00000     -2.96678         0.000777      0.000813      0.011358
     -7.53372     -3.76686     -7.99463         0.000523      0.000539     -0.012306
     -7.53372      3.76686     -7.99463        -0.005998     -0.002192     -0.019113
 -----------------------------------------------------------------------------------
    total drift:                                0.000031      0.006122     -0.000081
```

## Frequencies at the wave vectors that the supercell holds, in THz

(0.500, 0.500, 0.000): 0.87 0.87 0.95 0.95 0.97 0.97 1.24 1.24 1.26 1.26 1.32 1.32 1.34 1.34 1.42 1.42 1.44 1.44 1.52 1.52 1.71 1.71 1.99 1.99 2.32 2.32 2.53 2.53 2.65 2.65 2.80 2.80 3.14 3.14 3.19 3.19 3.29 3.29 3.46 3.46 4.27 4.27 4.28 4.28 4.55 4.55 4.63 4.63 5.77 5.77 8.36 8.36 8.39 8.39 8.70 8.70 9.57 9.57 9.87 9.87 9.92 9.92 9.94 9.94 10.79 10.79 11.73 11.73 11.85 11.85 12.52 12.52 13.87 13.87 14.74 14.74 14.95 14.95 15.30 15.30 16.03 16.03 16.10 16.10 16.87 16.87 16.99 16.99 19.06 19.06 20.80 20.80 20.91 20.91 23.27 23.27 26.33 26.33 28.97 28.97 29.49 29.49 30.22 30.22 31.73 31.73 32.61 32.61 32.74 32.74 34.10 34.10 36.61 36.61 36.99 36.99 37.00 37.00 37.09 37.09
